# Thermal conductivity of the lattice: K6Rb6Tl6Hg7Au7F32, polymorph S82

The nominal charges in K6Rb6Tl6Hg7Au7F32 are K +1, Rb +1, Tl +1, Hg +1, Au +1 and F -1.

Thermal conductivity of the lattice of polymorph S82, from three-phonon and isotope scattering in the learned potential (phono3py, relaxation times, with the terms between branches)
| T (K) | Mean over directions (W/(m K)) | Share from coherence between branches |
| --- | --- | --- |
| 100 | 0.316 | 65% |
| 200 | 0.341 | 84% |
| 300 | 0.353 | 90% |
| 600 | 0.363 | 95% |
| 900 | 0.362 | 97% |

At 300 K, in W/(m K)
| Mean | Error bar | Along a | Along b | Along c | Mean with 30 nm grains |
| --- | --- | --- | --- | --- | --- |
| 0.353 | ±0.020 | 0.392 | 0.346 | 0.328 | 0.349 |

Sources of the error bar of S82, added in quadrature
| Source | Arithmetic | Change (W/(m K)) |
| --- | --- | --- |
| Mesh, carried on to an endless one | (0.353 − 0.344)/(∛(72/24) − 1) | 0.020 |
| Range of the constants | 0.343 − 0.344 | −0.001 |

Diffusivity κ/C and effusivity √(κC) of S82, from the mean conductivity and the harmonic heat capacity
| T (K) | κ (W/(m K)) | C (MJ/(m³ K)) | Diffusivity (mm²/s) | Effusivity (W √s/(m² K)) |
| --- | --- | --- | --- | --- |
| 100 | 0.316 | 1.45 | 0.218 | 680 |
| 300 | 0.353 | 2.06 | 0.172 | 850 |
| 600 | 0.363 | 2.16 | 0.168 | 890 |

The modes of S82 at 300 K, with medians weighted by the heat carried as particles
| Median frequency (THz) | Speed (km/s) | Lifetime (ps) | Mean free path (nm) |
| --- | --- | --- | --- |
| 0.6 | 0.75 | 2.6 | 1.8 |

Anharmonicity of S82
| T (K) | Width ÷ frequency, capped at 100%, mean by heat capacity | Heat capacity in overdamped modes | Anharmonic share of the rms force |
| --- | --- | --- | --- |
| 100 | 3.9% | 0.0% | 26% |
| 300 | 11.4% | 0.0% | 44% |
| 600 | 22.7% | 0.0% | 77% |

Limits and warnings
The bar is the mean's alone, and covers the mesh and the range of the third-order constants, but those constants weren't tested against DFT for S82. It doesn't cover the harmonic supercell's size, four-phonon scattering, the shift of frequencies with temperature or defects, which may matter more.
In S82 the modes' widths at 300 K average 11% of their frequencies, counting none as over 100%, and modes wider than their frequency hold 0.0% of the heat capacity. The theory takes the widths to be small, so the value is far rougher than its bar.
This is the lattice's part alone. If it is a metal, as in the DFT that relaxed it, the electrons carry heat too and scatter the phonons, and both are left out.
In S82 44% of the rms force at 300 K isn't harmonic, so its values at that temperature and above are rough.
No separate long-range electric term is added to the phonons, so the splitting of longitudinal from transverse optical modes is missing at Γ and rough near it.
The values are for a perfect crystal, and assume that the phase survives at each temperature.

Wall time and hardware
The test of anharmonicity, the third-order constants and phono3py's three runs, in the learned potential, for S82 (64 atoms in the cell): 2,239 s on one H100 and 20 CPU cores, both shared with up to five other calculations.


The terms between branches here have Lorentzian lines, which overstate the pairs of modes that lie far apart in frequency. A rough
  test took the modes as damped oscillators instead, with 16 wave vectors, a small supercell and the widths found before. At 300 K
  it lowers the mean conductivity of S82 by 7%, or 8% in the worst direction. So the values with Lorentzians are probably too high
  by about that much, which their bars don't cover.

